# A search for the whole electrode reaction for F1-1: Au5I4Cl

Its self-consistent runs, the preliminary ones and those for corrections included. Energies and band edges depend on the cutoff and k-points, and different programs and functionals share no zero
| Program | Functional | Cutoff (eV) | Cell | Å³/atom | k-points | Energy (eV) | Pressure (GPa) | Largest force (eV/Å) |
| --- | --- | --- | --- | --- | --- | --- | --- | --- |
| VASP | r2scan+rvv10 (spin) | 500 | Au4I4 | 33.309 | 6 | −295.33720 |  | 0.1507 |
| VASP | r2scan+rvv10 | 600 | Au4I4 | 32.504 | 6 | −295.34032 | 0.024 | 0.0066 |
| VASP | r2scan+rvv10 | 600 | Au4I4 | 32.504 | 18 | −295.38506 | −0.116 | 0.0169 |
| VASP | r2scan+rvv10 (spin) | 500 | Au2I2Cl4 | 29.917 | 10 | −173.21513 |  | 0.2661 |
| VASP | r2scan+rvv10 | 600 | Au2I2Cl4 | 29.679 | 7 | −173.25189 | −0.010 | 0.0050 |
| VASP | r2scan+rvv10 | 600 | Au2I2Cl4 | 29.679 | 30 | −173.25302 | 0.044 | 0.0053 |
| VASP | r2scan+rvv10 (spin) | 500 | Li3Au1 | 15.498 | 8 | −63.04954 |  | 0.0000 |
| VASP | r2scan+rvv10 | 600 | Li3Au1 | 15.122 | 10 | −63.08870 | 0.014 | 0.0000 |
| VASP | r2scan+rvv10 | 600 | Li3Au1 | 15.122 | 72 | −63.06380 | −0.080 | 0.0000 |
| VASP | r2scan+rvv10 (spin) | 500 | Li1Cl1 | 16.998 | 10 | −14.03082 |  | 0.0000 |
| VASP | r2scan+rvv10 | 600 | Li1Cl1 | 16.451 | 10 | −14.03993 | −0.006 | 0.0000 |
| VASP | r2scan+rvv10 | 600 | Li1Cl1 | 16.451 | 35 | −14.04104 | 0.012 | 0.0000 |
| VASP | r2scan+rvv10 (spin) | 500 | Li1I1 | 26.575 | 10 | −31.13830 |  | 0.0000 |
| VASP | r2scan+rvv10 | 600 | Li1I1 | 26.802 | 8 | −31.13117 | −0.007 | 0.0000 |
| VASP | r2scan+rvv10 | 600 | Li1I1 | 26.802 | 20 | −31.14551 | −0.154 | 0.0000 |
| VASP | r2scan+rvv10 (spin) | 500 | Li30Au8 | 16.214 | 3 | −528.86465 |  | 0.0640 |
| VASP | r2scan+rvv10 | 600 | Li30Au8 | 16.256 | 4 | −529.34625 | 0.000 | 0.0010 |
| VASP | r2scan+rvv10 | 600 | Li30Au8 | 16.256 | 10 | −529.28430 | −0.117 | 0.0257 |
| VASP | r2scan+rvv10 (spin) | 500 | Li5Au2 | 15.244 | 18 | −121.87519 |  | 0.0355 |
| VASP | r2scan+rvv10 | 600 | Li5Au2 | 15.053 | 23 | −121.94697 | −0.045 | 0.0114 |
| VASP | r2scan+rvv10 | 600 | Li5Au2 | 15.053 | 134 | −121.90429 | −0.083 | 0.0277 |
| VASP | r2scan+rvv10 (spin) | 500 | Li8Au3 | 15.236 | 14 | −184.82295 |  | 0.0404 |
| VASP | r2scan+rvv10 | 600 | Li8Au3 | 15.046 | 18 | −184.98821 | 0.012 | 0.0191 |
| VASP | r2scan+rvv10 | 600 | Li8Au3 | 15.046 | 82 | −184.93558 | 0.010 | 0.0488 |
| VASP | r2scan+rvv10 (spin) | 500 | Li8Au4 | 15.528 | 12 | −235.30844 |  | 0.0489 |
| VASP | r2scan+rvv10 | 600 | Li8Au4 | 15.267 | 16 | −235.31867 | −0.035 | 0.0146 |
| VASP | r2scan+rvv10 (spin) | 500 | Li8Au4 | 15.267 | 36 | −235.30425 |  | 0.0653 |
| VASP | r2scan+rvv10 | 500 | Li8Au4 | 15.267 | 36 | −235.30428 |  | 0.0706 |
| VASP | r2scan+rvv10 | 600 | Li8Au4 | 15.267 | 56 | −235.38009 | −0.344 | 0.0299 |
